# Phonons of Sc2O3 in DFT: Ce3Sc5Al8O24

Calculated with VASP (r²SCAN+rVV10) and phonopy.

## The displacements

| Run | Atom | Displacement (Å) | Energy above the undisplaced cell (meV) | Restoring force over displacement (eV/Å²) | Electronic steps |
| --- | --- | --- | --- | --- | --- |
| 1 | O 1 | 0.0000 0.0000 0.0200 | 2.38 | 10.740 | 12 |
| 2 | O 1 | 0.0000 0.0200 0.0000 | 3.84 | 14.796 | 12 |
| 3 | O 1 | −0.0200 0.0000 0.0000 | 3.25 | 11.453 | 12 |
| 4 | Sc 49 | 0.0000 0.0000 0.0200 | 3.86 | 15.519 | 12 |
| 5 | Sc 57 | −0.0141 0.0000 0.0141 | 4.27 | 17.248 | 12 |
| 6 | Sc 57 | 0.0000 0.0200 0.0000 | 3.98 | 16.082 | 12 |
| 7 | O 1 | 0.0000 0.0000 −0.0200 | 3.49 | 10.950 | 12 |
| 8 | O 1 | 0.0000 −0.0200 0.0000 | 3.61 | 14.820 | 12 |
| 9 | O 1 | 0.0200 0.0000 0.0000 | 2.80 | 11.153 | 12 |
| 10 | Sc 57 | 0.0141 0.0000 −0.0141 | 4.13 | 17.158 | 12 |
| 11 | Sc 49 | 0.0000 0.0000 −0.0200 | 3.86 | 15.518 | 12 |
| 12 | Sc 57 | 0.0000 −0.0200 0.0000 | 3.98 | 16.083 | 12 |

## The run that the report quotes

```
DAV:   6    -0.102448430942E+04    0.49798E-02   -0.80477E-02  1384   0.774E-01    0.174E-01
DAV:   7    -0.102448436830E+04   -0.58882E-04   -0.65403E-03  1296   0.389E-01    0.858E-02
DAV:   8    -0.102448438621E+04   -0.17908E-04   -0.55197E-04  1544   0.947E-02    0.101E-01
DAV:   9    -0.102448423119E+04    0.15502E-03   -0.20751E-04  1320   0.556E-02    0.679E-02
DAV:  10    -0.102448414186E+04    0.89331E-04   -0.31606E-04  1368   0.510E-02    0.273E-02
DAV:  11    -0.102448412560E+04    0.16261E-04   -0.11234E-04  1216   0.332E-02    0.356E-03
DAV:  12    -0.102448412577E+04   -0.17582E-06   -0.52193E-06   704   0.172E-02
   1 F= -.10244841E+04 E0= -.10244841E+04  d E =-.497551E-25
```

```
  FREE ENERGIE OF THE ION-ELECTRON SYSTEM (eV)
  ---------------------------------------------------
  free  energy   TOTEN  =     -1024.48412577 eV

  energy  without entropy=    -1024.48412577  energy(sigma->0) =    -1024.48412577
 POSITION                                       TOTAL-FORCE (eV/Angst)
 -----------------------------------------------------------------------------------
     -8.41981      3.61939      3.96885         0.007304      0.003457      0.021771
     -3.51488      8.52432      8.87378         0.002471     -0.007738      0.026223
     -8.87378      1.39004      6.19047        -0.028415     -0.031287      0.003379
     -3.96885      6.29497      1.28554        -0.027599      0.013411      0.005720
     -6.19046      5.84101      3.51488        -0.008010     -0.022307     -0.006999
     -1.28553      0.93608      8.41981        -0.015728     -0.036477     -0.007005
     -3.96885      3.51488      3.61940        -0.027308     -0.007139     -0.006407
     -8.87378      8.41981      8.52433        -0.028761     -0.054307     -0.006773
     -3.61939      8.87378      3.51489         0.007894      0.022467     -0.013614
     -8.52432      3.96885      8.41982         0.006749      0.043229     -0.008420
     -5.84101      1.39005      3.61939         0.031366      0.006645     -0.016278
     -0.93608      6.29498      8.52432         0.033439      0.020963     -0.011165
     -6.19047      3.96885      1.39005        -0.003608      0.031921      0.013395
     -1.28554      8.87378      6.29498         0.004147      0.017684      0.013500
     -3.61939      0.93608      1.39004         0.003870     -0.031815      0.006887
     -8.52432      5.84101      6.29497         0.004884     -0.011033      0.012224
     -0.93608      3.51489      6.19047         0.021591      0.000380      0.000982
     -5.84101      8.41982      1.28554         0.023547     -0.013874     -0.004189
     -6.29498      3.61940      5.84101        -0.006698      0.008014     -0.027547
     -1.39005      8.52433      0.93608        -0.010429     -0.011082     -0.028320
     -6.29497      6.19047      8.87378        -0.014634      0.020219      0.026577
     -1.39004      1.28554      3.96885        -0.010810      0.001121      0.025764
     -8.41982      6.19047      0.93608         0.013847      0.015621     -0.032510
     -3.51489      1.28554      5.84101         0.018801      0.004396     -0.027954
     -6.29498      1.28554      0.93608        -0.002670     -0.001779     -0.022919
     -1.39005      6.19047      5.84101        -0.005866      0.012488     -0.024003
     -5.84101      3.51489      8.52432         0.032394      0.002150     -0.002811
     -0.93608      8.41982      3.61939         0.028627     -0.014875     -0.006276
     -8.52433      8.87378      1.39005         0.006240      0.018550      0.002745
     -3.61940      3.96885      6.29498         0.008719      0.033347      0.008621
     -0.93608      1.39005      1.28553         0.026258      0.005767      0.005837
     -5.84101      6.29498      6.19046         0.022360      0.022795      0.009513
     -1.28554      5.84101      1.39004        -0.005324     -0.024298      0.009675
     -6.19047      0.93608      6.29497        -0.012330     -0.063620      0.016575
     -8.87378      3.51488      1.28554        -0.030193     -0.003946      0.009380
     -3.96885      8.41981      6.19047        -0.028886     -0.016834      0.011304
     -8.52432      0.93608      3.51488         0.005394     -0.035628     -0.017579
     -3.61939      5.84101      8.41981         0.002892     -0.020960     -0.011814
     -1.28554      3.96885      3.51489        -0.006336      0.030056     -0.010827
     -6.19047      8.87378      8.41982         0.002691     -0.010843     -0.002517
     -3.96885      1.39004      8.52432        -0.025924      0.003699     -0.000708
     -8.87378      6.29497      3.61939        -0.024739      0.016460     -0.002661
     -8.41981      1.28553      8.87378         0.011645     -0.040050      0.020073
     -3.51488      6.19046      3.96885         0.010767      0.008629      0.027068
     -8.41982      8.52432      5.84101         0.007956     -0.055412     -0.037536
     -3.51489      3.61939      0.93608         0.010615     -0.003692     -0.027106
     -6.29497      8.52432      3.96885        -0.018500     -0.013962      0.031266
     -1.39004      3.61939      8.87378        -0.015252      0.000278      0.030172
     -4.90493      0.00000      0.00000         0.010984      0.024415      0.013176
      0.00000      4.90493      4.90493        -0.002711     -0.013822     -0.001662
      0.00000      0.00000      4.90493        -0.001981      0.049828      0.001560
     -4.90493      4.90493      0.00000        -0.000977     -0.011147      0.000879
      0.00000      0.00000      0.00000         0.002150      0.049782      0.001381
     -4.90493      4.90493      4.90493         0.001035     -0.011102      0.000869
     -4.90493      0.00000      4.90493        -0.011222      0.024471      0.013500
      0.00000      4.90493      0.00000         0.002684     -0.013808     -0.001540
     -7.70878      9.78986      7.35739         0.006722      0.321661     -0.030597
     -2.80385      4.90493      2.45246         0.004438     -0.003820      0.001079
     -2.45246      2.10108      0.00000         0.002901      0.004754     -0.003770
     -7.35739      7.00600      4.90493         0.014057     -0.020916     -0.026003
      0.00000      2.45246      2.80385         0.003593     -0.000204     -0.003208
     -4.90493      7.35739      7.70878         0.025792     -0.019528     -0.008555
     -7.35739      2.80385      0.00000        -0.013998     -0.030362     -0.025618
     -2.45246      7.70878      4.90493        -0.003023     -0.004703     -0.003637
      0.00000      7.35739      2.10108        -0.003610     -0.000154      0.006229
     -4.90493      2.45246      7.00600        -0.025541     -0.019823      0.000789
     -7.00600      0.00000      2.45246        -0.004404      0.014037      0.002282
     -2.10108      4.90493      7.35739        -0.004493     -0.010796     -0.003113
     -7.00600      4.90493      7.35739        -0.004429     -0.024461      0.002754
     -2.10108      0.00000      2.45246        -0.004445      0.003566      0.001374
     -2.45246      2.80385      4.90493         0.001148     -0.006422      0.004531
     -7.35739      7.70878      0.00000         0.008343     -0.030063      0.046883
     -4.90493      2.45246      2.10108        -0.004393     -0.001766      0.006822
      0.00000      7.35739      7.00600        -0.046967     -0.042561     -0.005066
     -7.35739      2.10108      4.90493        -0.007864     -0.020482      0.045961
     -2.45246      7.00600      0.00000        -0.001198      0.003033      0.004401
     -4.90493      7.35739      2.80385         0.004349     -0.001668     -0.002693
      0.00000      2.45246      7.70878         0.045824     -0.041889     -0.014345
     -7.70878      4.90493      2.45246         0.004417     -0.009875      0.000482
     -2.80385      0.00000      7.35739         0.004371      0.013034      0.000146
 -----------------------------------------------------------------------------------
    total drift:                               -0.000281     -0.000615      0.000451
```

## Frequencies at the wave vectors that the supercell holds, in THz

(0.500, 0.500, 0.500): 4.10 4.10 4.27 4.27 4.27 4.76 4.87 4.89 4.89 4.89 5.07 5.07 5.14 5.14 5.14 5.97 5.97 6.03 6.03 6.03 7.35 7.35 7.35 7.54 7.98 7.98 7.98 8.10 8.10 8.10 8.32 8.32 8.32 8.85 9.49 9.49 9.49 9.77 9.77 9.84 9.84 9.84 9.93 10.02 10.02 10.02 10.09 10.09 10.09 10.59 10.59 10.59 10.66 10.66 10.66 10.74 10.74 10.87 10.87 10.97 10.97 10.97 11.16 11.44 11.44 11.44 11.51 11.51 11.74 11.74 11.75 11.75 11.75 12.23 12.31 12.31 12.57 12.76 12.76 12.76 12.98 12.98 12.98 13.26 13.26 13.26 13.74 13.74 13.74 13.91 14.69 14.69 15.08 15.08 15.08 15.46 15.78 15.78 15.78 15.98 15.98 16.05 16.05 16.05 17.02 17.02 17.02 18.55 18.60 18.60 18.60 18.89 18.89 18.89 20.31 20.31 20.31 21.12 21.12 21.12

Further known sources of error: the mesh of k-points or wave vectors.
